# A search for the first reaction for Eu: Yb8Sm4Eu15

Its self-consistent runs, the preliminary ones and those for corrections included. Energies and band edges depend on the program, functional, cutoff and k-points. VASP's pressures are less well converged than its energies
| Program | Functional | Cutoff (eV) | Cell | Å³/atom | k-points | Energy (eV) | Pressure (GPa) | Largest force (eV/Å) |
| --- | --- | --- | --- | --- | --- | --- | --- | --- |
| VASP | r2scan+rvv10 (spin) | 500 | Ca12O16 | 13.862 | 8 | −306.23432 |  | 0.1547 |
| VASP | r2scan+rvv10 | 600 | Ca12O16 | 13.506 | 5 | −306.42726 | 0.030 | 0.0192 |
| VASP | r2scan+rvv10 | 600 | Ca12O16 | 13.506 | 18 | −306.42748 | −0.026 | 0.0198 |
| VASP | r2scan+rvv10 (spin) | 500 | Ca1O1 | 13.799 | 16 | −24.02246 |  | 0.0000 |
| VASP | r2scan+rvv10 | 600 | Ca1O1 | 13.624 | 10 | −24.03012 | 0.025 | 0.0000 |
| VASP | r2scan+rvv10 | 600 | Ca1O1 | 13.624 | 35 | −24.03063 | 0.027 | 0.0000 |
| VASP | r2scan+rvv10 (spin) | 500 | Ca16O16 | 13.839 | 12 | −382.68797 |  | 0.0697 |
| VASP | r2scan+rvv10 | 600 | Ca16O16 | 13.631 | 9 | −382.77116 | 0.007 | 0.0057 |
| VASP | r2scan+rvv10 | 600 | Ca16O16 | 13.631 | 24 | −382.77537 | −0.020 | 0.0050 |
| VASP | r2scan+rvv10 (spin) | 500 | Ca2O2 | 16.398 | 15 | −47.56735 |  | 0.0000 |
| VASP | r2scan+rvv10 | 600 | Ca2O2 | 16.190 | 12 | −47.57898 | 0.006 | 0.0000 |
| VASP | r2scan+rvv10 | 600 | Ca2O2 | 16.190 | 40 | −47.57949 | 0.013 | 0.0000 |
| VASP | r2scan+rvv10 (spin) | 500 | Ca2Eu1O3 | 14.625 | 13 | −98.81682 |  | 0.0247 |
| VASP | r2scan+rvv10 (spin) | 600 | Ca2Eu1O3 | 14.370 | 13 | −98.85063 | 0.092 | 0.0072 |
| VASP | r2scan+rvv10 (spin) | 600 | Ca2Eu1O3 | 14.370 | 38 | −98.85203 | −0.021 | 0.0130 |
| VASP | r2scan+rvv10 (spin) | 500 | Ca4Eu2O6 | 14.370 | 25 | −197.53402 |  | 0.0962 |
| VASP | r2scan+rvv10 (spin) | 500 | Ca2Eu1O3 | 14.370 | 19 | −98.82710 |  | 0.0165 |
| VASP | r2scan+rvv10 (spin) | 500 | Ca4Eu2O6 | 14.370 | 20 | −197.65765 |  | 0.0269 |
| VASP | r2scan+rvv10 (spin) | 500 | Ca2Eu1O3 | 14.370 | 35 | −98.82673 |  | 0.0158 |
| VASP | r2scan+rvv10 (spin) | 600 | Ca2Eu1O3 | 14.370 | 69 | −98.85309 | −0.009 | 0.0147 |
| VASP | r2scan+rvv10 (spin) | 500 | Eu2 | 42.290 | 18 | −77.83093 |  | 0.0816 |
| VASP | r2scan+rvv10 (spin) | 600 | Eu2 | 40.811 | 55 | −77.88333 | 0.049 | 0.0013 |
| VASP | r2scan+rvv10 (spin) | 500 | Eu2 | 40.811 | 98 | −77.67028 |  | 0.0051 |
| VASP | r2scan+rvv10 (spin) | 500 | Eu2 | 40.811 | 98 | −77.85205 |  | 0.0019 |
| VASP | r2scan+rvv10 (spin) | 500 | Eu4 | 40.811 | 78 | −155.45088 |  | 0.1411 |
| VASP | r2scan+rvv10 (spin) | 500 | Eu4 | 40.811 | 78 | −155.17650 |  | 0.1297 |
| VASP | r2scan+rvv10 (spin) | 500 | Eu4 | 40.811 | 73 | −155.68359 |  | 0.3041 |
| VASP | r2scan+rvv10 (spin) | 500 | Eu4 | 40.811 | 122 | −155.25104 |  | 0.2563 |
| VASP | r2scan+rvv10 (spin) | 600 | Eu4 | 40.545 | 18 | −155.80140 | −0.014 | 0.0038 |
| VASP | r2scan+rvv10 (spin) | 600 | Eu4 | 40.545 | 195 | −155.79493 | −0.072 | 0.0064 |
| VASP | r2scan+rvv10 (spin) | 500 | Eu4 | 42.185 | 10 | −155.66632 |  | 0.0000 |
| VASP | r2scan+rvv10 (spin) | 600 | Eu4 | 40.761 | 14 | −155.68299 | 0.015 | 0.0000 |
| VASP | r2scan+rvv10 (spin) | 500 | Eu4 | 40.761 | 20 | −155.41809 |  | 0.0000 |
| VASP | r2scan+rvv10 (spin) | 500 | Eu4 | 40.761 | 20 | −155.64191 |  | 0.0000 |
| VASP | r2scan+rvv10 (spin) | 500 | Eu8 | 40.761 | 26 | −310.96323 |  | 0.1400 |
| VASP | r2scan+rvv10 (spin) | 500 | Eu8 | 40.761 | 26 | −310.20944 |  | 0.0912 |
| VASP | r2scan+rvv10 (spin) | 500 | Eu4 | 40.761 | 20 | −155.65681 |  | 0.2921 |
| VASP | r2scan+rvv10 (spin) | 600 | Eu4 | 40.612 | 14 | −155.78002 | −0.144 | 0.0005 |
| VASP | r2scan+rvv10 (spin) | 600 | Eu4 | 40.612 | 72 | −155.76452 | −0.185 | 0.0116 |
